# A search for the whole electrode reaction for S90: Li4Fe2SnBr14

Its self-consistent runs, the preliminary ones and those for corrections included. Energies and band edges depend on the cutoff and k-points, and different programs and functionals share no zero
| Program | Functional | Cutoff (eV) | Cell | Å³/atom | k-points | Energy (eV) | Pressure (GPa) | Largest force (eV/Å) |
| --- | --- | --- | --- | --- | --- | --- | --- | --- |
| VASP | r2scan+rvv10 (spin) | 500 | Br4Fe1Li1 | 30.795 | 6 | −77.64751 |  | 0.0236 |
| VASP | r2scan+rvv10 (spin) | 600 | Br4Fe1Li1 | 29.513 | 5 | −77.72739 | 0.009 | 0.0032 |
| VASP | r2scan+rvv10 | 500 | Br4Fe1Li1 | 29.513 | 6 | −74.66889 |  | 0.7915 |
| VASP | r2scan+rvv10 (spin) | 500 | Br4Fe1Li1 | 29.513 | 6 | −77.66302 |  | 0.0158 |
| VASP | r2scan+rvv10 (spin) | 500 | Br8Fe2Li2 | 29.513 | 8 | −155.33601 |  | 0.0168 |
| VASP | r2scan+rvv10 (spin) | 500 | Br4Fe1Li1 | 29.513 | 8 | −77.66286 |  | 0.0157 |
| VASP | r2scan+rvv10 (spin) | 500 | Br8Fe2Li2 | 29.513 | 6 | −155.33927 |  | 0.0172 |
| VASP | r2scan+rvv10 (spin) | 600 | Br8Fe2Li2 | 29.513 | 16 | −155.48644 | −0.005 | 0.0072 |
| VASP | r2scan+rvv10 (spin) | 500 | Li2Sn1Br6 | 28.891 | 7 | −121.68470 |  | 0.0455 |
| VASP | r2scan+rvv10 | 600 | Li2Sn1Br6 | 26.961 | 7 | −121.74682 | −0.020 | 0.0007 |
| VASP | r2scan+rvv10 | 600 | Li2Sn1Br6 | 26.961 | 18 | −121.74903 | 0.016 | 0.0024 |
| VASP | r2scan+rvv10 (spin) | 500 | Fe2Br6 | 29.284 | 5 | −114.13127 |  | 0.0897 |
| VASP | r2scan+rvv10 (spin) | 600 | Fe2Br6 | 27.359 | 4 | −114.30813 | −0.013 | 0.0043 |
| VASP | r2scan+rvv10 | 500 | Fe2Br6 | 27.359 | 5 | −110.55017 |  | 1.2249 |
| VASP | r2scan+rvv10 (spin) | 500 | Fe2Br6 | 27.359 | 5 | −114.18077 |  | 0.0107 |
| VASP | r2scan+rvv10 (spin) | 500 | Fe2Br6 | 27.359 | 5 | −114.19057 |  | 0.0579 |
| VASP | r2scan+rvv10 (spin) | 500 | Fe4Br12 | 27.359 | 4 | −228.40691 |  | 0.0181 |
| VASP | r2scan+rvv10 (spin) | 500 | Fe2Br6 | 27.359 | 8 | −114.18059 |  | 0.0129 |
| VASP | r2scan+rvv10 (spin) | 500 | Fe4Br12 | 27.359 | 4 | −228.37696 |  | 0.0569 |
| VASP | r2scan+rvv10 (spin) | 600 | Fe2Br6 | 27.359 | 19 | −114.31892 | −0.237 | 0.0644 |
| VASP | r2scan+rvv10 (spin) | 600 | Fe4Br12 | 27.359 | 10 | −228.66598 | −0.038 | 0.0147 |
| VASP | r2scan+rvv10 (spin) | 500 | Li1Br1 | 20.878 | 10 | −20.60768 |  | 0.0000 |
| VASP | r2scan+rvv10 | 600 | Li1Br1 | 20.242 | 8 | −20.60864 | 0.021 | 0.0000 |
| VASP | r2scan+rvv10 | 600 | Li1Br1 | 20.242 | 29 | −20.61835 | −0.082 | 0.0000 |
| VASP | r2scan+rvv10 (spin) | 500 | Li30Sn8 | 18.597 | 3 | −331.44023 |  | 0.0499 |
| VASP | r2scan+rvv10 | 600 | Li30Sn8 | 18.598 | 4 | −331.71189 | 0.081 | 0.0055 |
| VASP | r2scan+rvv10 | 600 | Li30Sn8 | 18.598 | 8 | −331.67431 | −0.007 | 0.0122 |
| VASP | r2scan+rvv10 (spin) | 500 | Fe1 | 11.713 | 29 | −15.17447 |  | 0.0000 |
| VASP | r2scan+rvv10 (spin) | 600 | Fe1 | 11.672 | 72 | −15.23763 | 0.053 | 0.0000 |
| VASP | r2scan+rvv10 | 500 | Fe1 | 11.672 | 120 | −13.95783 |  | 0.0000 |
| VASP | r2scan+rvv10 (spin) | 500 | Fe1 | 11.672 | 120 | −15.17976 |  | 0.0000 |
| VASP | r2scan+rvv10 (spin) | 500 | Fe2 | 11.672 | 85 | −28.87365 |  | 0.0000 |
| VASP | r2scan+rvv10 (spin) | 500 | Fe1 | 11.672 | 145 | −15.17790 |  | 0.0000 |
| VASP | r2scan+rvv10 (spin) | 500 | Fe2 | 11.672 | 333 | −29.64446 |  | 0.0000 |
| VASP | r2scan+rvv10 (spin) | 500 | Fe4 | 11.672 | 45 | −59.38089 |  | 0.0000 |
| VASP | r2scan+rvv10 (spin) | 500 | Fe4 | 11.672 | 115 | −59.67452 |  | 0.4786 |
| VASP | r2scan+rvv10 (spin) | 500 | Fe4 | 11.672 | 187 | −60.10320 |  | 0.4590 |
| VASP | r2scan+rvv10 (spin) | 600 | Fe1 | 11.672 | 286 | −15.24284 | −1.454 | 0.0000 |
